# More states and competing phases in DFT: Sr2HSN

DFT here is VASP in r²SCAN+rVV10.

S40, as DFT relaxed it:
P21/m; a 6.811, b 4.105, c 7.219, α 90.0, β 110.3, γ 90.0
Sr 2e 0.715 0.750 0.469
Sr 2e 0.272 0.750 0.990
H 2e 0.660 0.750 0.794
S 2e 0.016 0.750 0.256
N 2e 0.500 0.250 0.240
Sr has 6 S/N at 2.64–3.01 Å; H has 1 N at 1.03 Å.

The relaxation of S40 on the coarser k-mesh, printed by the script:
step   energy/eV  volume/Å³  force/(eV/Å)  pressure/GPa  cycles
   1  -133.63408    187.988        0.0599         0.463       9
   2  -133.63013    191.772        0.0522        -0.672      12
   3  -133.63663    189.296        0.0106        -0.024      15

VASP's OSZICAR for S40, on the final 6×4×4 k-mesh:
       N       E                     dE             d eps       ncg     rms          rms(c)
DAV:   1    -0.133793828134E+03   -0.13379E+03   -0.23728E+00  4040   0.864E+00    0.243E+01
DAV:   2    -0.133641244687E+03    0.15258E+00   -0.37336E-01  5400   0.631E+00    0.136E+01
DAV:   3    -0.133647561529E+03   -0.63168E-02   -0.15242E-01  4984   0.170E+00    0.130E+00
DAV:   4    -0.133641418339E+03    0.61432E-02   -0.42613E-02  5888   0.111E+00    0.195E+00
DAV:   5    -0.133641208924E+03    0.20941E-03   -0.58540E-03  5520   0.474E-01    0.107E+00
DAV:   6    -0.133641044796E+03    0.16413E-03   -0.56962E-04  5272   0.171E-01    0.579E-02
DAV:   7    -0.133641030498E+03    0.14298E-04   -0.18848E-04  5720   0.644E-02    0.874E-02
DAV:   8    -0.133641030981E+03   -0.48350E-06   -0.28674E-05  5008   0.345E-02
   1 F= -.13364103E+03 E0= -.13364103E+03  d E =-.133121E-21

S53, as DFT relaxed it:
P21/c; a 6.838, b 8.302, c 7.123, α 90.0, β 110.5, γ 90.0
Sr 4e 0.224 0.387 0.981
Sr 4e 0.781 0.138 0.999
H 4e 0.840 0.879 0.192
S 4e 0.504 0.876 0.761
N 4e 0.999 0.126 0.744
Sr has 6 S/N at 2.67–3.03 Å; H has 1 N at 1.03 Å.

The relaxation of S53 on the coarser k-mesh, printed by the script:
step   energy/eV  volume/Å³  force/(eV/Å)  pressure/GPa  cycles
   1  -267.26026    375.881        0.0562         0.465      10
   2  -267.25314    383.449        0.0507        -0.697      10
   3  -267.26507    378.638        0.0072        -0.017      17

VASP's OSZICAR for S53, on the final 4×4×3 k-mesh:
       N       E                     dE             d eps       ncg     rms          rms(c)
DAV:   1    -0.267361684806E+03   -0.26736E+03   -0.42493E+00  3932   0.976E+00    0.339E+01
DAV:   2    -0.267274137298E+03    0.87548E-01   -0.34617E-01  5264   0.388E+00    0.196E+01
DAV:   3    -0.267277935933E+03   -0.37986E-02   -0.15718E-01  4358   0.146E+00    0.305E+00
DAV:   4    -0.267272343766E+03    0.55922E-02   -0.42527E-02  4896   0.945E-01    0.276E+00
DAV:   5    -0.267272498481E+03   -0.15471E-03   -0.60044E-03  4782   0.371E-01    0.165E+00
DAV:   6    -0.267272306798E+03    0.19168E-03   -0.83442E-04  4896   0.144E-01    0.563E-02
DAV:   7    -0.267272285783E+03    0.21015E-04   -0.19612E-04  4940   0.604E-02    0.693E-02
DAV:   8    -0.267272286720E+03   -0.93781E-06   -0.84863E-06  3080   0.137E-02
   1 F= -.26727229E+03 E0= -.26727229E+03  d E =-.854555E-12

S22, as DFT relaxed it:
P21/m; a 5.962, b 4.023, c 16.065, α 90.0, β 91.0, γ 90.0
Sr 2e 0.747 0.250 0.931
Sr 2e 0.834 0.250 0.660
Sr 2e 0.328 0.750 0.569
Sr 2e 0.757 0.250 0.203
H 2e 0.400 0.250 0.706
H 2e 0.116 0.250 0.487
S 2e 0.739 0.750 0.793
S 2e 0.753 0.750 0.067
N 2e 0.255 0.250 0.449
N 2e 0.241 0.250 0.679
Sr has 5 or 6 S/N at 2.44–3.00 Å; H has 1 N at 1.03–1.04 Å.

The relaxation of S22 on the coarser k-mesh, printed by the script:
step   energy/eV  volume/Å³  force/(eV/Å)  pressure/GPa  cycles
   1  -267.30121    382.278        0.0651         0.465       9
   2  -267.29609    389.972        0.0598        -0.582      11
   3  -267.30713    385.342        0.0159        -0.012      18

VASP's OSZICAR for S22, on the final 6×4×2 k-mesh:
       N       E                     dE             d eps       ncg     rms          rms(c)
DAV:   1    -0.267355490772E+03   -0.26736E+03   -0.40864E+00  4772   0.104E+01    0.338E+01
DAV:   2    -0.267339800788E+03    0.15690E-01   -0.14936E-01  6424   0.225E+00    0.205E+01
DAV:   3    -0.267340371754E+03   -0.57097E-03   -0.13969E-01  5150   0.142E+00    0.551E+00
DAV:   4    -0.267334081883E+03    0.62899E-02   -0.39833E-02  5680   0.961E-01    0.328E+00
DAV:   5    -0.267334492505E+03   -0.41062E-03   -0.36541E-03  5616   0.314E-01    0.187E+00
DAV:   6    -0.267334264815E+03    0.22769E-03   -0.10163E-03  5824   0.147E-01    0.108E-01
DAV:   7    -0.267334269546E+03   -0.47311E-05   -0.96875E-05  5752   0.441E-02    0.235E-02
DAV:   8    -0.267334272625E+03   -0.30788E-05   -0.86692E-06  3840   0.163E-02
   1 F= -.26733427E+03 E0= -.26733427E+03  d E =-.934032E-30

S26, as DFT relaxed it:
Cm; a 11.972, b 24.102, c 9.992, α 90.0, β 126.8, γ 90.0
Sr 4b 0.273 0.583 0.420
Sr 2a 0.628 0.000 0.606
Sr 4b 0.547 0.584 0.879
Sr 2a 0.431 0.000 0.146
Sr 4b 0.263 0.913 0.419
Sr 4b 0.609 0.834 0.601
Sr 4b 0.538 0.919 0.868
Sr 4b 0.430 0.834 0.145
Sr 4b 0.268 0.749 0.421
Sr 4b 0.608 0.667 0.601
Sr 4b 0.545 0.750 0.877
Sr 4b 0.426 0.668 0.143
Sr 2a 0.121 0.000 0.606
Sr 2a 0.929 0.000 0.146
H 2a 0.386 0.000 0.509
H 4b 0.436 0.584 0.322
H 4b 0.375 0.833 0.697
H 4b 0.448 0.918 0.339
H 4b 0.373 0.667 0.694
H 4b 0.440 0.751 0.327
H 2a 0.886 0.000 0.705
S 4b 0.792 0.584 0.870
S 2a 0.189 0.000 0.162
S 4b 0.794 0.916 0.870
S 4b 0.185 0.832 0.155
S 4b 0.791 0.750 0.866
S 4b 0.183 0.666 0.151
S 2a 0.683 0.000 0.150
N 2a 0.424 0.000 0.633
N 4b 0.543 0.584 0.380
N 4b 0.423 0.833 0.639
N 4b 0.551 0.917 0.382
N 4b 0.426 0.667 0.642
N 4b 0.545 0.750 0.381
N 2a 0.930 0.000 0.642
Sr has 5 or 6 S/N at 2.43–3.06 Å; H has 1 N at 1.03–1.04 Å.

The relaxation of S26 on the coarser k-mesh, printed by the script:
step   energy/eV  volume/Å³  force/(eV/Å)  pressure/GPa  cycles
   1  -801.93948   1146.047        0.0694         0.424       9
   2  -801.91869   1169.118        0.0656        -0.655      13
   3  -801.95519   1154.413        0.0143        -0.011      17

VASP's OSZICAR for S26, on the final 3×3×2 k-mesh:
       N       E                     dE             d eps       ncg     rms          rms(c)
DAV:   1    -0.802142303192E+03   -0.80214E+03   -0.12201E+01  6030   0.937E+00    0.556E+01
DAV:   2    -0.801967238977E+03    0.17506E+00   -0.81430E-01  8115   0.339E+00    0.325E+01
DAV:   3    -0.801982779145E+03   -0.15540E-01   -0.42261E-01  6705   0.139E+00    0.553E+00
DAV:   4    -0.801966004642E+03    0.16775E-01   -0.12395E-01  7305   0.100E+00    0.439E+00
DAV:   5    -0.801966879733E+03   -0.87509E-03   -0.16574E-02  6930   0.371E-01    0.294E+00
DAV:   6    -0.801966256008E+03    0.62372E-03   -0.25092E-03  7920   0.152E-01    0.102E-01
DAV:   7    -0.801966228629E+03    0.27379E-04   -0.68057E-04  7260   0.512E-02    0.118E-01
DAV:   8    -0.801966236825E+03   -0.81959E-05   -0.10197E-04  5970   0.292E-02
   1 F= -.80196624E+03 E0= -.80196624E+03  d E =-.300842E-27

S13, as DFT relaxed it:
Pnma; a 16.079, b 4.031, c 5.993, α 90.0, β 90.0, γ 90.0
Sr 4c 0.184 0.750 0.685
Sr 4c 0.046 0.250 0.279
H 4c 0.408 0.750 0.343
S 4c 0.178 0.750 0.181
N 4c 0.434 0.750 0.185
Sr has 5 or 6 S/N at 2.45–3.02 Å; H has 1 N at 1.03 Å.

The relaxation of S13 on the coarser k-mesh, printed by the script:
step   energy/eV  volume/Å³  force/(eV/Å)  pressure/GPa  cycles
   1  -267.31842    385.521        0.0588         0.455       9
   2  -267.31082    393.276         0.065        -0.441      13
   3  -267.32403    388.864        0.0246          -0.1      19
   4  -267.32445    388.496        0.0056        -0.019      14

VASP's OSZICAR for S13, on the final 6×4×2 k-mesh:
       N       E                     dE             d eps       ncg     rms          rms(c)
DAV:   1    -0.267360636472E+03   -0.26736E+03   -0.41510E+00  4808   0.111E+01    0.343E+01
DAV:   2    -0.267356301201E+03    0.43353E-02   -0.12341E-01  6096   0.182E+00    0.205E+01
DAV:   3    -0.267354939696E+03    0.13615E-02   -0.10220E-01  5286   0.125E+00    0.438E+00
DAV:   4    -0.267351746027E+03    0.31937E-02   -0.12113E-02  5608   0.563E-01    0.778E-01
DAV:   5    -0.267351674843E+03    0.71184E-04   -0.28621E-03  5832   0.217E-01    0.891E-01
DAV:   6    -0.267351680476E+03   -0.56330E-05   -0.24355E-04  5560   0.737E-02    0.239E-01
DAV:   7    -0.267351683750E+03   -0.32741E-05   -0.30702E-05  4596   0.280E-02
   1 F= -.26735168E+03 E0= -.26735168E+03  d E =-.286062E-33
